# A search for the voltage window for F2-2: Zn3Ga8Co

Its self-consistent runs, the preliminary ones and those for corrections included. Energies and band edges depend on the cutoff and k-points, and different programs and functionals share no zero
| Program | Functional | Cutoff (eV) | Cell | Å³/atom | k-points | Energy (eV) | Pressure (GPa) | Largest force (eV/Å) |
| --- | --- | --- | --- | --- | --- | --- | --- | --- |
| VASP | r2scan+rvv10 (spin) | 500 | Ga12Co4 | 15.299 | 6 | −190.38623 |  | 0.0238 |
| VASP | r2scan+rvv10 | 600 | Ga12Co4 | 15.113 | 9 | −190.54508 | 0.069 | 0.0193 |
| VASP | r2scan+rvv10 (spin) | 500 | Ga12Co4 | 15.113 | 18 | −190.37103 |  | 0.0376 |
| VASP | r2scan+rvv10 | 500 | Ga12Co4 | 15.113 | 18 | −190.37111 |  | 0.0372 |
| VASP | r2scan+rvv10 | 600 | Ga12Co4 | 15.113 | 30 | −190.54198 | −0.200 | 0.0331 |
| VASP | r2scan+rvv10 (spin) | 500 | Li4Ga14 | 18.856 | 8 | −173.87928 |  | 0.1117 |
| VASP | r2scan+rvv10 | 600 | Li4Ga14 | 18.637 | 8 | −173.92633 | 0.023 | 0.0373 |
| VASP | r2scan+rvv10 | 600 | Li4Ga14 | 18.637 | 20 | −173.98331 | −0.110 | 0.0695 |
| VASP | r2scan+rvv10 (spin) | 500 | Zn13Co1 | 13.869 | 12 | −125.07083 |  | 0.0993 |
| VASP | r2scan+rvv10 (spin) | 600 | Zn13Co1 | 13.640 | 16 | −124.97328 | 0.050 | 0.0011 |
| VASP | r2scan+rvv10 (spin) | 600 | Zn13Co1 | 13.644 | 16 | −124.97281 | −0.018 | 0.0057 |
| VASP | r2scan+rvv10 (spin) | 500 | Zn13Co1 | 13.640 | 44 | −125.03250 |  | 0.0547 |
| VASP | r2scan+rvv10 | 500 | Zn13Co1 | 13.640 | 44 | −125.03249 |  | 0.0621 |
| VASP | r2scan+rvv10 | 600 | Zn13Co1 | 13.640 | 76 | −125.02738 | −0.020 | 0.0459 |
